# A search for the whole electrode reaction for F1-1: AcV9Sn2

Its self-consistent runs, the preliminary ones and those for corrections included. Energies and band edges depend on the cutoff and k-points, and different programs and functionals share no zero
| Program | Functional | Cutoff (eV) | Cell | Å³/atom | k-points | Energy (eV) | Pressure (GPa) | Largest force (eV/Å) |
| --- | --- | --- | --- | --- | --- | --- | --- | --- |
| VASP | r2scan+rvv10 (spin) | 500 | Ac8Sn6 | 37.606 | 3 | −704.51500 |  | 0.1273 |
| VASP | r2scan+rvv10 | 600 | Ac8Sn6 | 37.617 | 4 | −704.68203 | 0.070 | 0.0132 |
| VASP | r2scan+rvv10 (spin) | 500 | Ac8Sn6 | 37.617 | 8 | −704.67000 |  | 0.0037 |
| VASP | r2scan+rvv10 | 500 | Ac8Sn6 | 37.617 | 8 | −704.67000 |  | 0.0048 |
| VASP | r2scan+rvv10 | 600 | Ac8Sn6 | 37.617 | 10 | −704.69534 | 0.110 | 0.0041 |
| VASP | r2scan+rvv10 (spin) | 500 | V6Sn2 | 15.079 | 8 | −144.33254 |  | 0.0000 |
| VASP | r2scan+rvv10 (spin) | 600 | V6Sn2 | 14.899 | 8 | −144.42422 | 0.236 | 0.0000 |
| VASP | r2scan+rvv10 | 500 | V6Sn2 | 14.899 | 19 | −144.35977 |  | 0.0000 |
| VASP | r2scan+rvv10 (spin) | 500 | V6Sn2 | 14.899 | 19 | −144.36343 |  | 0.0000 |
| VASP | r2scan+rvv10 (spin) | 500 | V6Sn2 | 14.899 | 35 | −144.37693 |  | 0.2932 |
| VASP | r2scan+rvv10 (spin) | 500 | V6Sn2 | 14.899 | 39 | −144.36349 |  | 0.0001 |
| VASP | r2scan+rvv10 (spin) | 500 | V12Sn4 | 14.899 | 24 | −288.70995 |  | 0.0297 |
| VASP | r2scan+rvv10 (spin) | 600 | V6Sn2 | 14.899 | 58 | −144.45953 | 0.385 | 0.0706 |
| VASP | r2scan+rvv10 (spin) | 600 | V6Sn2 | 14.899 | 58 | −144.46414 | 1.761 | 0.1404 |
| VASP | r2scan+rvv10 (spin) | 500 | Ac6Sn10 | 32.275 | 7 | −665.34091 |  | 0.1778 |
| VASP | r2scan+rvv10 | 600 | Ac6Sn10 | 31.615 | 8 | −665.42763 | 0.001 | 0.0221 |
| VASP | r2scan+rvv10 (spin) | 500 | Ac6Sn10 | 31.615 | 15 | −665.32729 |  | 0.0685 |
| VASP | r2scan+rvv10 | 500 | Ac6Sn10 | 31.615 | 15 | −665.32730 |  | 0.0717 |
| VASP | r2scan+rvv10 | 600 | Ac6Sn10 | 31.615 | 24 | −665.37135 | 0.133 | 0.0768 |
| VASP | r2scan+rvv10 (spin) | 500 | Li30Sn8 | 18.597 | 3 | −331.44023 |  | 0.0499 |
| VASP | r2scan+rvv10 | 600 | Li30Sn8 | 18.605 | 4 | −331.71199 | 0.066 | 0.0054 |
| VASP | r2scan+rvv10 | 600 | Li30Sn8 | 18.605 | 8 | −331.67442 | −0.018 | 0.0123 |
| VASP | r2scan+rvv10 (spin) | 500 | Li8Ac8Sn8 | 29.089 | 4 | −791.59327 |  | 0.0280 |
| VASP | r2scan+rvv10 | 600 | Li8Ac8Sn8 | 29.413 | 4 | −791.67372 | −0.011 | 0.0048 |
| VASP | r2scan+rvv10 | 600 | Li8Ac8Sn8 | 29.413 | 12 | −791.83379 | −0.019 | 0.0120 |
| VASP | r2scan+rvv10 | 600 | Li8Ac8Sn8 | 29.413 | 9 | −791.77808 | −0.000 | 0.0050 |
| VASP | r2scan+rvv10 | 600 | Li8Ac8Sn8 | 29.413 | 12 | −791.83191 | −0.015 | 0.0165 |
| VASP | r2scan+rvv10 (spin) | 500 | V1 | 13.264 | 20 | −15.80041 |  | 0.0000 |
| VASP | r2scan+rvv10 | 600 | V1 | 13.171 | 56 | −15.80144 | 0.162 | 0.0000 |
| VASP | r2scan+rvv10 (spin) | 500 | V1 | 13.171 | 120 | −15.79178 |  | 0.0000 |
| VASP | r2scan+rvv10 | 500 | V1 | 13.171 | 120 | −15.79178 |  | 0.0000 |
| VASP | r2scan+rvv10 (spin) | 500 | V2 | 13.171 | 70 | −31.56998 |  | 0.0000 |
| VASP | r2scan+rvv10 | 500 | V1 | 13.171 | 125 | −15.78617 |  | 0.0000 |
| VASP | r2scan+rvv10 (spin) | 500 | V2 | 13.171 | 333 | −31.57490 |  | 0.0000 |
| VASP | r2scan+rvv10 | 500 | V1 | 13.171 | 145 | −15.78752 |  | 0.0000 |
| VASP | r2scan+rvv10 | 600 | V1 | 13.171 | 286 | −15.80211 | −0.009 | 0.0000 |
| VASP | r2scan+rvv10 (spin) | 500 | Li14Sn4 | 17.565 | 8 | −161.37036 |  | 0.0794 |
| VASP | r2scan+rvv10 | 600 | Li14Sn4 | 17.584 | 11 | −161.52175 | −0.001 | 0.0247 |
| VASP | r2scan+rvv10 | 600 | Li14Sn4 | 17.584 | 33 | −161.52745 | −0.136 | 0.0590 |
